# Searches of neighbouring compositions: Ba3Ta4Ga13

DFT here is VASP in r²SCAN+rVV10. “The potential” is a learned interatomic potential.

BaGa3, as DFT relaxed it:
Cmcm; a 4.712, b 18.449, c 4.465, α 90.0, β 90.0, γ 90.0
Ba 4c 0.500 0.891 0.250
Ga 4c 0.500 0.750 0.750
Ga 4c 0.000 0.826 0.750
Ga 4c 0.000 0.968 0.750
Ba has 21 neighbours at 3.42–4.71 Å; Ga has 8 to 10 neighbours at 2.52–4.01 Å.

The relaxation of BaGa3 on the coarser k-mesh, printed by the script:
step   energy/eV  volume/Å³  force/(eV/Å)  pressure/GPa  cycles
   1  -124.87521    196.294        0.0908        -0.751      23
   2  -124.87878    192.393        0.1018         0.241      15
   3  -124.88406    193.794         0.037         0.145      20
   4   -124.8814    194.744        0.0346         0.062      17
   5    -124.882    195.351        0.0332        -0.298      19
   6   -124.8842    194.265        0.0275        -0.273      18
   7  -124.88444    193.525        0.0079         0.089      19
   8  -124.88447    193.843        0.0102         0.089      27
   9  -124.88445    194.196        0.0057        -0.106      22
  10  -124.88459    194.047        0.0036         -0.05      29

VASP's OSZICAR for BaGa3, on the final 8×7×4 k-mesh:
       N       E                     dE             d eps       ncg     rms          rms(c)
DAV:   1    -0.124827877464E+03   -0.12483E+03   -0.31976E+00 12208   0.179E+01    0.332E+00
DAV:   2    -0.124846132429E+03   -0.18255E-01   -0.90795E-01 13362   0.125E+01    0.682E+00
DAV:   3    -0.124856276200E+03   -0.10144E-01   -0.82978E-02 12840   0.350E+00    0.874E+00
DAV:   4    -0.124862859004E+03   -0.65828E-02   -0.15523E-01 13746   0.499E+00    0.519E+00
DAV:   5    -0.124866651808E+03   -0.37928E-02   -0.23002E-02 13232   0.145E+00    0.456E+00
DAV:   6    -0.124868091969E+03   -0.14402E-02   -0.21020E-02 13800   0.238E+00    0.531E+00
DAV:   7    -0.124867091195E+03    0.10008E-02   -0.47308E-03 16338   0.644E-01    0.615E+00
DAV:   8    -0.124868258517E+03   -0.11673E-02   -0.50909E-03 13800   0.147E+00    0.390E+00
DAV:   9    -0.124866962656E+03    0.12959E-02   -0.99012E-04 12446   0.528E-01    0.247E+00
DAV:  10    -0.124866150011E+03    0.81265E-03   -0.40553E-04 17112   0.236E-01    0.163E+00
DAV:  11    -0.124866166528E+03   -0.16517E-04   -0.13296E-04 13196   0.108E-01    0.162E+00
DAV:  12    -0.124865989093E+03    0.17744E-03   -0.29155E-05 13228   0.673E-02    0.138E+00
DAV:  13    -0.124865568997E+03    0.42010E-03   -0.12343E-04 13740   0.195E-01    0.767E-01
DAV:  14    -0.124865480356E+03    0.88640E-04   -0.49009E-05 13666   0.167E-01    0.609E-01
DAV:  15    -0.124865240912E+03    0.23944E-03   -0.13891E-04 13746   0.150E-01    0.148E-01
DAV:  16    -0.124865205353E+03    0.35559E-04   -0.26298E-05 11724   0.106E-01    0.121E-01
DAV:  17    -0.124865163668E+03    0.41685E-04   -0.11035E-05  9806   0.760E-02    0.116E-01
DAV:  18    -0.124865153203E+03    0.10465E-04   -0.58167E-06  8090   0.473E-02    0.116E-01
DAV:  19    -0.124865148897E+03    0.43061E-05   -0.55595E-06  8514   0.199E-02    0.119E-01
DAV:  20    -0.124865151224E+03   -0.23266E-05   -0.10375E-06  6426   0.118E-02
   1 F= -.12486515E+03 E0= -.12485902E+03  d E =-.122559E-01

TaGa2, as DFT relaxed it:
Pnma; a 5.516, b 3.824, c 8.953, α 90.0, β 90.0, γ 90.0
Ta 4c 0.126 0.750 0.116
Ga 4c 0.656 0.750 0.721
Ga 4c 0.873 0.250 0.557
Ta has 14 neighbours at 2.64–3.65 Å; Ga has 5 or 9 neighbours at 2.58–3.02 Å.

The relaxation of TaGa2 on the coarser k-mesh, printed by the script:
step   energy/eV  volume/Å³  force/(eV/Å)  pressure/GPa  cycles
   1  -293.68412      191.2        0.0873        -2.085      14
   2  -293.70608    188.563        0.0456          0.34      13
   3  -293.70732    188.857        0.0091        -0.052      23

VASP's OSZICAR for TaGa2, on the final 9×6×4 k-mesh:
       N       E                     dE             d eps       ncg     rms          rms(c)
DAV:   1    -0.293734563392E+03   -0.29373E+03   -0.62102E+00 14288   0.180E+01    0.720E+01
DAV:   2    -0.293695906570E+03    0.38657E-01   -0.89808E-01 17048   0.116E+01    0.420E+01
DAV:   3    -0.293726737043E+03   -0.30830E-01   -0.42022E-01 16776   0.927E+00    0.884E+00
DAV:   4    -0.293715959377E+03    0.10778E-01   -0.14553E-01 15808   0.106E+01    0.361E+00
DAV:   5    -0.293714308005E+03    0.16514E-02   -0.27478E-02 18408   0.319E+00    0.799E-01
DAV:   6    -0.293715396247E+03   -0.10882E-02   -0.16146E-02 16784   0.128E+00    0.330E-01
DAV:   7    -0.293715784309E+03   -0.38806E-03   -0.70601E-03 15200   0.127E+00    0.229E-01
DAV:   8    -0.293715632213E+03    0.15210E-03   -0.14489E-03 17016   0.801E-01    0.151E-01
DAV:   9    -0.293715678791E+03   -0.46578E-04   -0.27793E-04 15920   0.949E-02    0.961E-02
DAV:  10    -0.293715674574E+03    0.42169E-05   -0.62910E-05 12312   0.962E-02    0.779E-02
DAV:  11    -0.293715762470E+03   -0.87895E-04   -0.46727E-04 14552   0.463E-01    0.858E-02
DAV:  12    -0.293715699300E+03    0.63170E-04   -0.16355E-04 13872   0.283E-01    0.204E-02
DAV:  13    -0.293715706162E+03   -0.68618E-05   -0.58201E-06  8784   0.180E-02    0.258E-02
DAV:  14    -0.293715702265E+03    0.38965E-05   -0.73868E-06  9136   0.424E-02    0.194E-02
DAV:  15    -0.293715694480E+03    0.77857E-05   -0.27077E-05  9600   0.476E-02    0.848E-03
DAV:  16    -0.293715694458E+03    0.21595E-07   -0.24696E-06  7200   0.150E-02
   1 F= -.29371569E+03 E0= -.29370635E+03  d E =-.186973E-01

Ta4Ga5, as DFT relaxed it:
C2/m; a 12.261, b 3.729, c 6.719, α 90.0, β 109.0, γ 90.0
Ta 4i 0.900 0.000 0.801
Ta 4i 0.714 0.500 0.818
Ga 2c 0.000 0.000 0.500
Ga 4i 0.826 0.500 0.492
Ga 4i 0.928 0.500 0.117
Ta has 12 neighbours at 2.68–3.29 Å; Ga has 4 to 8 neighbours at 2.66–2.94 Å, not counting longer bonds.

The relaxation of Ta4Ga5 on the coarser k-mesh, printed by the script:
step   energy/eV  volume/Å³  force/(eV/Å)  pressure/GPa  cycles
   1  -260.06187    146.941        0.2594        -2.036      25
   2  -260.08735    145.245        0.0889         0.018      15
   3   -260.0884    145.153        0.0227         0.148      15
   4  -260.08867    145.282        0.0049        -0.027      19
   5  -260.08104    145.282        0.0811        -0.019      32
   6  -260.08202    145.242         0.018        -0.027      22

VASP's OSZICAR for Ta4Ga5, on the final 9×6×5 k-mesh:
       N       E                     dE             d eps       ncg     rms          rms(c)
DAV:   1    -0.260222763148E+03   -0.26022E+03   -0.50710E+00 20906   0.170E+01    0.762E+01
DAV:   2    -0.260140160322E+03    0.82603E-01   -0.18234E+00 25959   0.895E+00    0.470E+01
DAV:   3    -0.260824269386E+03   -0.68411E+00   -0.34280E+00 22751   0.921E+00    0.885E+00
DAV:   4    -0.260040598725E+03    0.78367E+00   -0.27454E+00 25606   0.683E+00    0.164E+00
DAV:   5    -0.260090067245E+03   -0.49469E-01   -0.30858E-01 26024   0.259E+00    0.414E+00
DAV:   6    -0.260094345906E+03   -0.42787E-02   -0.31692E-02 24720   0.789E-01    0.511E+00
DAV:   7    -0.260094524923E+03   -0.17902E-03   -0.42922E-03 27296   0.638E-01    0.547E+00
DAV:   8    -0.260096969225E+03   -0.24443E-02   -0.93967E-03 21384   0.775E-01    0.448E+00
DAV:   9    -0.260094074127E+03    0.28951E-02   -0.33009E-03 22832   0.617E-01    0.376E+00
DAV:  10    -0.260093889478E+03    0.18465E-03   -0.52555E-04 27656   0.940E-02    0.383E+00
DAV:  11    -0.260094036061E+03   -0.14658E-03   -0.39452E-05 23488   0.395E-02    0.386E+00
DAV:  12    -0.260093399839E+03    0.63622E-03   -0.23742E-04 21088   0.147E-01    0.361E+00
DAV:  13    -0.260091159428E+03    0.22404E-02   -0.38559E-03 29736   0.373E-01    0.136E+00
DAV:  14    -0.260091270310E+03   -0.11088E-03   -0.26489E-04 26760   0.156E-01    0.116E+00
DAV:  15    -0.260091794877E+03   -0.52457E-03   -0.10861E-03 27632   0.259E-01    0.168E+00
DAV:  16    -0.260091185913E+03    0.60896E-03   -0.34947E-04 23292   0.127E-01    0.111E+00
DAV:  17    -0.260091001125E+03    0.18479E-03   -0.20902E-04 29464   0.816E-02    0.794E-01
DAV:  18    -0.260090958924E+03    0.42201E-04   -0.25479E-05 22998   0.308E-02    0.727E-01
DAV:  19    -0.260090984498E+03   -0.25574E-04   -0.40898E-06 15175   0.259E-02    0.763E-01
DAV:  20    -0.260090752765E+03    0.23173E-03   -0.25419E-04 22685   0.111E-01    0.459E-01
DAV:  21    -0.260090654010E+03    0.98755E-04   -0.17222E-04 25400   0.423E-02    0.853E-02
DAV:  22    -0.260090605373E+03    0.48636E-04   -0.31598E-05 23760   0.305E-02    0.186E-01
DAV:  23    -0.260090620451E+03   -0.15078E-04   -0.39649E-06 15134   0.188E-02    0.132E-01
DAV:  24    -0.260090646211E+03   -0.25760E-04   -0.67061E-06 15187   0.933E-03    0.211E-02
DAV:  25    -0.260090646778E+03   -0.56722E-06   -0.47332E-07 12176   0.640E-03
   1 F= -.26009065E+03 E0= -.26008202E+03  d E =-.172545E-01

TaGa, as DFT relaxed it:
Pbcm; a 8.975, b 8.039, c 5.333, α 90.0, β 90.0, γ 90.0
Ta 4c 0.620 0.750 0.500
Ta 4d 0.139 0.475 0.750
Ta 4d 0.680 0.362 0.750
Ga 4c 0.073 0.750 0.500
Ga 4d 0.573 0.047 0.750
Ga 4d 0.144 0.126 0.750
Ta has 12 or 16 neighbours at 2.64–3.68 Å; Ga has 8 or 9 neighbours at 2.56–2.94 Å.

The relaxation of TaGa on the coarser k-mesh, printed by the script:
step   energy/eV  volume/Å³  force/(eV/Å)  pressure/GPa  cycles
   1  -747.05609    389.375        0.1555        -2.225      50
   2  -747.11624    384.338        0.0462         0.126      14
   3  -747.11714    384.568        0.0115         0.017      15
   4  -747.16545    384.568        0.0671         0.354      23
   5  -747.16779    385.332        0.0079        -0.348      41
   6  -747.16841      384.8        0.0068        -0.086      20

VASP's OSZICAR for TaGa, on the final 6×4×4 k-mesh:
       N       E                     dE             d eps       ncg     rms          rms(c)
DAV:   1    -0.747496608456E+03   -0.74750E+03   -0.14441E+01 16376   0.207E+01    0.130E+02
DAV:   2    -0.747240590830E+03    0.25602E+00   -0.38619E+00 19920   0.110E+01    0.790E+01
DAV:   3    -0.748289915919E+03   -0.10493E+01   -0.49713E+00 18360   0.129E+01    0.115E+01
DAV:   4    -0.747158369452E+03    0.11315E+01   -0.46447E+00 18592   0.645E+00    0.382E+00
DAV:   5    -0.747197323888E+03   -0.38954E-01   -0.76209E-01 19176   0.311E+00    0.670E+00
DAV:   6    -0.747205378654E+03   -0.80548E-02   -0.98130E-02 20184   0.917E-01    0.746E+00
DAV:   7    -0.747199392722E+03    0.59859E-02   -0.21903E-02 19976   0.104E+00    0.936E+00
DAV:   8    -0.747196000375E+03    0.33923E-02   -0.38611E-02 18440   0.202E+00    0.693E+00
DAV:   9    -0.747200566533E+03   -0.45662E-02   -0.30872E-02 17896   0.162E+00    0.333E+00
DAV:  10    -0.747201557464E+03   -0.99093E-03   -0.22419E-02 21024   0.465E-01    0.397E+00
DAV:  11    -0.747198740903E+03    0.28166E-02   -0.27991E-03 18776   0.387E-01    0.374E+00
DAV:  12    -0.747195116750E+03    0.36242E-02   -0.14984E-03 18504   0.271E-01    0.334E+00
DAV:  13    -0.747189093580E+03    0.60232E-02   -0.66543E-03 17752   0.740E-01    0.213E+00
DAV:  14    -0.747189379542E+03   -0.28596E-03   -0.23801E-03 20432   0.187E-01    0.195E+00
DAV:  15    -0.747188795914E+03    0.58363E-03   -0.19982E-04 17416   0.113E-01    0.178E+00
DAV:  16    -0.747188900499E+03   -0.10458E-03   -0.10540E-04 15896   0.807E-02    0.174E+00
DAV:  17    -0.747188957095E+03   -0.56596E-04   -0.28278E-05 10456   0.566E-02    0.176E+00
DAV:  18    -0.747188896574E+03    0.60522E-04   -0.31947E-05  9784   0.854E-02    0.174E+00
DAV:  19    -0.747188690621E+03    0.20595E-03   -0.49337E-04 17296   0.211E-01    0.165E+00
DAV:  20    -0.747188488607E+03    0.20201E-03   -0.13632E-04 17280   0.106E-01    0.152E+00
DAV:  21    -0.747188075523E+03    0.41308E-03   -0.13465E-04 16768   0.171E-01    0.134E+00
DAV:  22    -0.747187129029E+03    0.94649E-03   -0.18212E-03 18080   0.533E-01    0.808E-01
DAV:  23    -0.747187199389E+03   -0.70359E-04   -0.80212E-04 19128   0.107E-01    0.477E-01
DAV:  24    -0.747187209852E+03   -0.10463E-04   -0.84621E-05 15480   0.526E-02    0.384E-01
DAV:  25    -0.747187207544E+03    0.23072E-05   -0.36559E-06  8592   0.110E-02
   1 F= -.74718721E+03 E0= -.74716840E+03  d E =-.376177E-01

Ta5Ga13, as DFT relaxed it:
Cmmm; a 3.753, b 39.976, c 3.742, α 90.0, β 90.0, γ 90.0
Ta 4i 0.000 0.608 0.000
Ta 4j 0.000 0.784 0.500
Ta 2d 0.000 0.000 0.500
Ga 4i 0.000 0.945 0.000
Ga 4i 0.000 0.836 0.000
Ga 4i 0.000 0.728 0.000
Ga 2b 0.500 0.000 0.000
Ga 4j 0.500 0.945 0.500
Ga 4j 0.500 0.835 0.500
Ga 4j 0.500 0.612 0.500
Ta has 12 or 16 neighbours at 2.65–3.75 Å; Ga has 4 or 8 neighbours at 2.56–2.94 Å, not counting longer bonds.

The relaxation of Ta5Ga13 on the coarser k-mesh, printed by the script:
step   energy/eV  volume/Å³  force/(eV/Å)  pressure/GPa  cycles
   1  -400.77189     282.28        0.1368        -0.722       5
   2   -400.7889     280.48        0.0308         0.097      28
   3  -400.78951    280.683        0.0059         0.014       5

VASP's OSZICAR for Ta5Ga13, on the final 9×9×2 k-mesh:
DAV:   3    -0.364892516320E+03   -0.89468E+03   -0.86763E+03 14330   0.406E+02
DAV:   4    -0.453257429710E+03   -0.88365E+02   -0.86131E+02 18230   0.132E+02
DAV:   5    -0.456251664759E+03   -0.29942E+01   -0.29633E+01 20920   0.222E+01
DAV:   6    -0.456426342242E+03   -0.17468E+00   -0.17456E+00 26680   0.355E+00    0.508E+01
DAV:   7    -0.403415687837E+03    0.53011E+02   -0.79818E+00 17800   0.210E+01    0.491E+01
DAV:   8    -0.400517007689E+03    0.28987E+01   -0.66052E+00 21240   0.883E+00    0.425E+01
DAV:   9    -0.409307954127E+03   -0.87909E+01   -0.56558E+01 19070   0.202E+01    0.253E+01
DAV:  10    -0.400665718346E+03    0.86422E+01   -0.37243E+01 19450   0.184E+01    0.119E+01
DAV:  11    -0.402629790830E+03   -0.19641E+01   -0.76580E+00 20630   0.155E+01    0.892E+00
DAV:  12    -0.400662227114E+03    0.19676E+01   -0.57321E+00 19030   0.682E+00    0.596E+00
DAV:  13    -0.400771816318E+03   -0.10959E+00   -0.61154E-01 16950   0.276E+00    0.604E+00
DAV:  14    -0.400775622625E+03   -0.38063E-02   -0.12283E-01 25470   0.866E-01    0.878E+00
DAV:  15    -0.400746080939E+03    0.29542E-01   -0.20286E-01 19060   0.368E+00    0.961E+00
DAV:  16    -0.400746676165E+03   -0.59523E-03   -0.56577E-02 17340   0.134E+00    0.994E+00
DAV:  17    -0.400759051514E+03   -0.12375E-01   -0.94928E-02 17220   0.204E+00    0.979E+00
DAV:  18    -0.400801327925E+03   -0.42276E-01   -0.98060E-02 22560   0.248E+00    0.743E+00
DAV:  19    -0.400801288070E+03    0.39854E-04   -0.29150E-02 21650   0.842E-01    0.834E+00
DAV:  20    -0.400800848503E+03    0.43957E-03   -0.19745E-03 23190   0.211E-01    0.858E+00
DAV:  21    -0.400802426983E+03   -0.15785E-02   -0.82878E-04 19300   0.334E-01    0.861E+00
DAV:  22    -0.400807656270E+03   -0.52293E-02   -0.54669E-03 18140   0.719E-01    0.860E+00
DAV:  23    -0.400806221425E+03    0.14348E-02   -0.39509E-03 22590   0.449E-01    0.829E+00
DAV:  24    -0.400805591099E+03    0.63033E-03   -0.67624E-04 19510   0.138E-01    0.806E+00
DAV:  25    -0.400805998702E+03   -0.40760E-03   -0.99656E-05 19590   0.425E-02    0.800E+00
DAV:  26    -0.400805146879E+03    0.85182E-03   -0.17940E-04 16070   0.982E-02    0.815E+00
DAV:  27    -0.400802037299E+03    0.31096E-02   -0.40550E-04 17530   0.308E-01    0.767E+00
DAV:  28    -0.400792844665E+03    0.91926E-02   -0.35277E-03 17920   0.100E+00    0.612E+00
DAV:  29    -0.400793326274E+03   -0.48161E-03   -0.12862E-03 24230   0.308E-01    0.603E+00
DAV:  30    -0.400793269294E+03    0.56980E-04   -0.29388E-04 19470   0.883E-02    0.594E+00
DAV:  31    -0.400792213781E+03    0.10555E-02   -0.23130E-04 19960   0.259E-01    0.579E+00
DAV:  32    -0.400788573373E+03    0.36404E-02   -0.14296E-03 19980   0.302E-01    0.493E+00
DAV:  33    -0.400786856670E+03    0.17167E-02   -0.64501E-04 20380   0.168E-01    0.461E+00
DAV:  34    -0.400786568214E+03    0.28846E-03   -0.10573E-04 22170   0.483E-02    0.458E+00
DAV:  35    -0.400785304790E+03    0.12634E-02   -0.10289E-04 16550   0.134E-01    0.429E+00
DAV:  36    -0.400784168581E+03    0.11362E-02   -0.17727E-04 17550   0.186E-01    0.403E+00
DAV:  37    -0.400783947088E+03    0.22149E-03   -0.76819E-05 19840   0.105E-01    0.390E+00
DAV:  38    -0.400783787393E+03    0.15970E-03   -0.11673E-04 18280   0.114E-01    0.376E+00
DAV:  39    -0.400780735740E+03    0.30517E-02   -0.10299E-03 17170   0.442E-01    0.302E+00
DAV:  40    -0.400779588619E+03    0.11471E-02   -0.48499E-04 20340   0.170E-01    0.278E+00
DAV:  41    -0.400779559429E+03    0.29190E-04   -0.10336E-04 18250   0.711E-02    0.279E+00
DAV:  42    -0.400777227294E+03    0.23321E-02   -0.76670E-04 17170   0.316E-01    0.236E+00
DAV:  43    -0.400776392340E+03    0.83495E-03   -0.30537E-04 20960   0.148E-01    0.219E+00
DAV:  44    -0.400776169065E+03    0.22327E-03   -0.69073E-05 19190   0.638E-02    0.210E+00
DAV:  45    -0.400775197180E+03    0.97188E-03   -0.22736E-04 16610   0.157E-01    0.190E+00
DAV:  46    -0.400772648540E+03    0.25486E-02   -0.34644E-03 17660   0.636E-01    0.108E+00
DAV:  47    -0.400772607990E+03    0.40550E-04   -0.99128E-04 21270   0.153E-01    0.909E-01
DAV:  48    -0.400772591425E+03    0.16565E-04   -0.11870E-04 19140   0.670E-02    0.899E-01
DAV:  49    -0.400772384984E+03    0.20644E-03   -0.60676E-05 14690   0.631E-02    0.832E-01
DAV:  50    -0.400772106105E+03    0.27888E-03   -0.20254E-04 18120   0.131E-01    0.682E-01
DAV:  51    -0.400771737836E+03    0.36827E-03   -0.40746E-04 17240   0.190E-01    0.484E-01
DAV:  52    -0.400771781268E+03   -0.43432E-04   -0.13163E-04 17220   0.116E-01    0.578E-01
DAV:  53    -0.400771618454E+03    0.16281E-03   -0.86535E-05 17070   0.114E-01    0.485E-01
DAV:  54    -0.400771481563E+03    0.13689E-03   -0.10528E-04 17770   0.132E-01    0.408E-01
DAV:  55    -0.400771346295E+03    0.13527E-03   -0.23990E-04 17520   0.175E-01    0.296E-01
DAV:  56    -0.400771326373E+03    0.19922E-04   -0.80467E-05 20110   0.467E-02    0.281E-01
DAV:  57    -0.400771282176E+03    0.44197E-04   -0.27329E-04 15880   0.119E-01    0.225E-01
DAV:  58    -0.400771271891E+03    0.10285E-04   -0.47487E-05 17210   0.577E-02    0.198E-01
DAV:  59    -0.400771264578E+03    0.73132E-05   -0.35077E-06  9070   0.173E-02    0.171E-01
DAV:  60    -0.400771252377E+03    0.12201E-04   -0.82952E-06 11430   0.303E-02    0.156E-01
DAV:  61    -0.400771253675E+03   -0.12982E-05   -0.40606E-06  8380   0.228E-02
   1 F= -.40077125E+03 E0= -.40075871E+03  d E =-.250954E-01

The lowest states of the two searches for TaGa, in the potential:
group  atoms  Å³/atom  meV/atom
Pbcm      24    16.22       0.0
Pbcm      24    16.22       0.0
Cmcm       4    16.20      20.4
Cmcm       4    16.20      20.4
Cm        24    16.40      21.9
Pbcm      16    16.12      25.2
Pbcm      16    16.12      25.2
P-1        8    16.33      27.0
P-1        8    16.33      27.0
Pnma      16    16.24      31.6
Pnma      16    16.24      31.6
I41/a     16    16.35      34.4

The lowest of them:
Pbcm; a 9.003, b 8.082, c 5.351, α 90.0, β 90.0, γ 90.0
Ta 4c 0.618 0.750 0.500
Ta 4d 0.137 0.474 0.750
Ta 4d 0.678 0.363 0.750
Ga 4c 0.074 0.750 0.500
Ga 4d 0.575 0.047 0.750
Ga 4d 0.146 0.126 0.750
Ta has 12 or 16 neighbours at 2.65–3.66 Å; Ga has 8 or 9 neighbours at 2.59–2.94 Å.

The lowest states of the two searches for TaGa2, in the potential:
group  atoms  Å³/atom  meV/atom
Pnma      12    15.93       0.0
Pnma      12    15.93       0.0
Cmcm       6    16.09       9.4
Cmcm       6    16.09       9.4
R-3c      12    16.45      22.0
R-3c      12    16.45      22.0
Amm2      18    16.07      22.9
Amm2      18    16.07      22.9
R32        6    16.44      27.2
R32        6    16.44      27.2
Cmcm      18    16.02      31.3
C2/m       6    16.02      34.6

The lowest of them:
Pnma; a 5.530, b 3.853, c 8.974, α 90.0, β 90.0, γ 90.0
Ta 4c 0.627 0.750 0.615
Ga 4c 0.154 0.750 0.223
Ga 4c 0.374 0.250 0.059
Ta has 14 neighbours at 2.65–3.67 Å; Ga has 5 or 9 neighbours at 2.60–3.04 Å.

The lowest states of the two searches for Ta2Ga3, in the potential:
group   atoms  Å³/atom  meV/atom
P-1        10    16.16       0.0
P-1        10    16.16       0.0
P-1        10    16.44       4.3
P-1        10    16.44       4.3
C2/c       10    15.96       5.8
C2/c       10    15.96       5.8
Fdd2       10    15.84       9.4
Fdd2       10    15.84       9.4
C2/m       15    16.24      11.1
I4/mmm      5    16.75      11.7
I4/mmm      5    16.75      11.7
C2         10    16.64      16.1

The lowest of them:
P-1; a 5.165, b 5.192, c 6.700, α 78.6, β 69.0, γ 76.1
Ta 2i 0.701 0.555 0.602
Ta 2i 0.969 0.071 0.255
Ga 2i 0.563 0.080 0.642
Ga 2i 0.903 0.607 0.168
Ga 2i 0.582 0.244 0.013
Ta has 12 or 15 neighbours at 2.65–3.52 Å; Ga has 8 or 9 neighbours at 2.48–3.25 Å.

The lowest states of the two searches for Ta4Ga5, in the potential:
group  atoms  Å³/atom  meV/atom
C2/m       9    16.33       0.0
C2/m       9    16.44       4.2
C2/m       9    16.44       4.2
Cm        18    16.38       9.2
P21/m     18    16.39      12.5
Cm        27    16.41      12.8
C2/m      18    16.39      16.7
Cm        27    16.34      18.5
Cm        18    16.35      21.2
Pmn21     18    16.31      28.3
C2/m       9    16.45      29.2
P21/m     18    16.45      29.3

The lowest of them:
C2/m; a 12.259, b 3.745, c 6.760, α 90.0, β 108.7, γ 90.0
Ta 4i 0.898 0.000 0.798
Ta 4i 0.712 0.500 0.814
Ga 2c 0.000 0.000 0.500
Ga 4i 0.828 0.500 0.494
Ga 4i 0.929 0.500 0.114
Ta has 12 neighbours at 2.69–3.31 Å; Ga has 4 or 8 neighbours at 2.68–2.95 Å, not counting longer bonds.

The lowest states of the two searches for BaGa3, in the potential:
group    atoms  Å³/atom  meV/atom
Cmcm         8    24.54       0.0
Cmcm         8    24.54       0.0
I41/amd     16    24.45       3.4
I41/amd     16    24.45       3.4
I-4m2       16    24.50       8.3
C2/m        16    24.59      20.4
C2/m         8    24.66      21.5
C2/m         8    24.66      21.5
Pnma        16    24.67      22.1
Pnma        16    24.67      22.1
Cm          32    24.56      22.8
P1          32    24.59      27.5

The lowest of them:
Cmcm; a 4.707, b 18.541, c 4.499, α 90.0, β 90.0, γ 90.0
Ba 4c 0.500 0.891 0.750
Ga 4c 0.500 0.751 0.250
Ga 4c 0.000 0.827 0.250
Ga 4c 0.000 0.968 0.250
Ba has 21 neighbours at 3.44–4.71 Å; Ga has 8 to 10 neighbours at 2.54–4.04 Å.

The lowest states of the two searches for BaTa3Ga6, in the potential:
group  atoms  Å³/atom  meV/atom
C2/c      40    19.68       0.0
P-1       40    19.60       0.0
C2/c      40    19.91       0.9
Immm      20    19.89       1.3
C2/m      10    20.41       8.3
P21/m     20    19.03       8.5
P1        40    19.67       8.5
C2/m      20    19.30      11.7
P21/m     20    20.10      17.8
C2/m      20    19.57      29.4
Cm        10    20.18      29.6
P1        20    20.12      31.7

The lowest of them:
C2/c; a 9.702, b 20.553, c 8.887, α 90.0, β 117.3, γ 90.0
Ba 4e 0.000 0.964 0.250
Ba 4b 0.500 0.000 0.000
Ta 4e 0.000 0.673 0.250
Ta 4e 0.500 0.835 0.250
Ta 8f 0.815 0.782 0.404
Ta 8f 0.678 0.718 0.085
Ga 8f 0.232 0.575 0.872
Ga 8f 0.272 0.922 0.640
Ga 8f 0.000 0.891 0.588
Ga 4e 0.500 0.711 0.250
Ga 4e 0.000 0.802 0.250
Ga 8f 0.314 0.851 0.407
Ga 8f 0.174 0.651 0.088
Ba has 19 or 20 neighbours at 3.32–4.69 Å; Ta has 9 to 11 neighbours at 2.56–3.49 Å; Ga has 6 to 8 neighbours at 2.52–3.56 Å.

The lowest states of the two searches for Ba2Ta3Ga10, in the potential:
group   atoms  Å³/atom  meV/atom
Cm         15    20.98       0.0
Cm         15    20.67       1.3
Cm         15    20.68       1.5
Cm         15    20.68       1.8
P1         30    21.30       7.6
P1         15    20.10       8.7
P1         15    20.53      10.3
Pm-3m      30    21.23      13.6
Pm-3m      30    21.23      13.6
P4/mmm     30    21.28      13.8
P1         30    21.53      18.7
P1         30    21.09      21.1

The lowest of them:
Cm; a 11.512, b 4.259, c 13.378, α 90.0, β 106.3, γ 90.0
Ba 2a 0.656 0.500 0.396
Ba 2a 0.423 0.000 0.742
Ta 2a 0.343 0.000 0.006
Ta 2a 0.004 0.000 0.002
Ta 2a 0.169 0.500 0.005
Ga 2a 0.562 0.000 0.167
Ga 2a 0.600 0.500 0.655
Ga 2a 0.781 0.000 0.852
Ga 2a 0.219 0.000 0.159
Ga 2a 0.376 0.500 0.533
Ga 2a 0.706 0.000 0.620
Ga 2a 0.390 0.500 0.162
Ga 2a 0.423 0.000 0.296
Ga 2a 0.477 0.000 0.497
Ga 2a 0.630 0.500 0.856
Ba has 18 or 19 neighbours at 3.24–4.78 Å; Ta has 8 to 12 neighbours at 2.69–3.85 Å; Ga has 6 to 8 neighbours at 2.53–3.71 Å.

The lowest states of the two searches for Ba2TaGa8, in the potential:
group   atoms  Å³/atom  meV/atom
Fmmm       11    22.29       0.0
Pmma       22    22.73       5.7
Cm         22    21.89       6.4
Cm         22    22.96       8.2
Cmcm       22    22.66      11.6
Cm         22    22.86      12.5
P21        22    22.47      14.3
Cm         22    22.41      15.2
P1         22    22.06      15.3
P6/mmm     22    22.87      22.2
Cc         44    23.18      29.2
C2/m       11    23.15      29.7

The lowest of them:
Fmmm; a 6.417, b 9.451, c 16.166, α 90.0, β 90.0, γ 90.0
Ba 8i 0.000 0.000 0.868
Ta 4b 0.500 0.000 0.000
Ga 16m 0.000 0.136 0.644
Ga 8e 0.250 0.750 0.000
Ga 8f 0.250 0.250 0.750
Ba has 21 neighbours at 3.43–4.99 Å; Ta has 12 neighbours at 2.66–3.85 Å; Ga has 6 to 8 neighbours at 2.57–3.57 Å.

The lowest states of the two searches for Ba3TaGa8, in the potential:
group  atoms  Å³/atom  meV/atom
Cm        24    24.51       0.0
Cm        24    25.02       0.0
P1        48    24.61       1.1
C2/m      24    24.58       6.3
P-1       24    25.03       9.8
P1        48    24.67      10.6
P-1       24    24.97      11.1
P-1       48    24.44      14.3
C2/m      24    24.44      14.4
Cmmm      12    24.97      22.7
P21/m     24    24.14      25.0
P21/m     24    24.15      27.5

The lowest of them:
Cm; a 12.847, b 4.395, c 21.618, α 90.0, β 105.5, γ 90.0
Ba 2a 0.799 0.500 0.638
Ba 2a 0.769 0.500 0.807
Ba 2a 0.521 0.500 0.923
Ba 2a 0.469 0.500 0.080
Ba 2a 0.226 0.500 0.196
Ba 2a 0.183 0.500 0.355
Ta 2a 0.467 0.000 0.443
Ta 2a 0.417 0.500 0.515
Ga 2a 0.467 0.500 0.755
Ga 2a 0.510 0.500 0.643
Ga 2a 0.627 0.000 0.705
Ga 2a 0.559 0.000 0.810
Ga 2a 0.170 0.500 0.032
Ga 2a 0.821 0.500 0.971
Ga 2a 0.723 0.000 0.921
Ga 2a 0.268 0.000 0.083
Ga 2a 0.367 0.000 0.308
Ga 2a 0.529 0.500 0.243
Ga 2a 0.430 0.000 0.196
Ga 2a 0.464 0.500 0.350
Ga 2a 0.590 0.500 0.461
Ga 2a 0.549 0.000 0.577
Ga 2a 0.288 0.000 0.474
Ga 2a 0.702 0.000 0.516
Ba has 4 to 13 neighbours at 3.30–4.53 Å, not counting longer bonds; Ta has 8 or 9 neighbours at 2.56–3.76 Å; Ga has 4 to 10 neighbours at 2.49–4.05 Å, not counting longer bonds.

The lowest states of the two searches for BaTa6Ga8, in the potential:
group  atoms  Å³/atom  meV/atom
P1        60    19.36       0.0
Cm        15    19.03       6.6
P1        30    18.91       6.9
P1        30    19.63       6.9
P21       30    19.07       9.9
Cm        15    19.08      11.1
P1        30    19.02      11.4
P1        15    19.22      15.3
P2        30    18.94      17.6
P1        30    19.04      20.9
P1        30    18.98      22.7
P1        15    19.18      24.9

The lowest of them:
P1; a 5.186, b 10.279, c 22.423, α 90.7, β 90.4, γ 103.6
Ba 0.715 0.400 0.901
Ba 0.028 0.195 0.780
Ba 0.475 0.955 0.912
Ba 0.989 0.703 0.786
Ta 0.183 0.353 0.448
Ta 0.143 0.080 0.134
Ta 0.483 0.500 0.345
Ta 0.267 0.364 0.228
Ta 0.907 0.071 0.249
Ta 0.762 0.297 0.161
Ta 0.745 0.035 0.474
Ta 0.886 0.188 0.038
Ta 0.637 0.288 0.536
Ta 0.754 0.037 0.616
Ta 0.390 0.246 0.647
Ta 0.250 0.477 0.561
Ta 0.182 0.852 0.447
Ta 0.129 0.594 0.137
Ta 0.492 0.003 0.344
Ta 0.280 0.863 0.223
Ta 0.902 0.569 0.252
Ta 0.761 0.795 0.158
Ta 0.742 0.534 0.476
Ta 0.577 0.657 0.045
Ta 0.635 0.789 0.536
Ta 0.756 0.538 0.618
Ta 0.381 0.745 0.647
Ta 0.246 0.975 0.560
Ga 0.250 0.341 0.110
Ga 0.666 0.284 0.411
Ga 0.984 0.003 0.367
Ga 0.631 0.034 0.142
Ga 0.756 0.312 0.286
Ga 0.428 0.127 0.237
Ga 0.753 0.421 0.051
Ga 0.210 0.245 0.336
Ga 0.376 0.149 0.026
Ga 0.095 0.183 0.930
Ga 0.092 0.208 0.547
Ga 0.237 0.417 0.998
Ga 0.271 0.995 0.683
Ga 0.910 0.304 0.644
Ga 0.291 0.112 0.455
Ga 0.649 0.398 0.738
Ga 0.270 0.843 0.098
Ga 0.663 0.783 0.410
Ga 0.982 0.511 0.369
Ga 0.608 0.529 0.150
Ga 0.763 0.816 0.282
Ga 0.421 0.628 0.239
Ga 0.824 0.920 0.042
Ga 0.213 0.751 0.333
Ga 0.079 0.655 0.016
Ga 0.338 0.617 0.920
Ga 0.089 0.708 0.548
Ga 0.844 0.755 0.937
Ga 0.279 0.496 0.687
Ga 0.902 0.804 0.645
Ga 0.291 0.612 0.456
Ga 0.611 0.900 0.742
Ba has 11 to 14 neighbours at 3.16–4.80 Å; Ta has 10 to 15 neighbours at 2.59–3.94 Å; Ga has 4 to 10 neighbours at 2.47–3.72 Å, not counting longer bonds.
